# Powder patterns and thermal motion: Np4P3Cl7, polymorph S2

DFT here is VASP in r²SCAN+rVV10. “The potential” is a learned interatomic potential.

The nominal charges in Np4P3Cl7 are Np +4, P -3 and Cl -1.

Conventional cell of polymorph S2 in DFT, without thermal expansion
| Space group | a (Å) | b | c | α (°) | β | γ |
| --- | --- | --- | --- | --- | --- | --- |
| P1 | 3.865 | 13.387 | 26.605 | 99.3 | 92.9 | 90.3 |

Its highest X-ray peaks from 2θ = 3.1° to 70°, simulated for a wavelength of 1.5406 Å and lines 0.12° wide, each given by the reflection that adds the most at its top
| h k l | d (Å) | 2θ (°) | Peak's height (highest = 100) |
| --- | --- | --- | --- |
| 0 0 1 | 26.221 | 3.37 | 23 |
| 0 1 0 | 13.211 | 6.69 | 10 |
| 0 1 −1 | 12.648 | 6.98 | 100 |
| 0 1 1 | 11.099 | 7.96 | 20 |
| 0 1 2 | 8.634 | 10.24 | 19 |
| 0 3 −5 | 3.678 | 24.18 | 12 |

Mean square displacements in S2 at 300 K, in PET-OMat (Å²)
| P | Cl | Np |
| --- | --- | --- |
| 0.0206 | 0.0367 | 0.0235 |

Limits and warnings
Texture, absorption, anomalous scattering and diffuse scattering are left out.
The peaks' angles have no error bar, since PET-OMat's relaxed structure is too far from DFT's for their lines to be compared.
No thermal expansion could be calculated for S2, so its cell is the static one, and a warm sample's lines would shift.
The neutron pattern is the nuclei's alone, with no magnetic lines.
For these phonons DFT's structure of S2 was relaxed afresh in PET-OMat, which changed it by −0.8% in volume and up to 0.39 Å in an atom's place. Only the thermal motion and expansion come from the result, which can differ from the search's structure too.
With the force constants interpolated between the supercell's own wave vectors, S2 has imaginary modes down to 0.12i THz, which are left out of any sum that meets them. At q = (0, 0, 1/6) in the conventional cell's reciprocal axes, interpolation gives 0.12i THz, and a supercell that holds that wave vector gives 0.12i THz. So the potential has a weak instability there, and values that hang on the lowest modes are unsure.
No separate long-range electric term is added to the phonons, so the splitting of longitudinal from transverse optical modes is missing at Γ and rough near it.

Potential
The potential here is PET-OMat (pet-omat-s v1.0.0), an open one that learned PBE and covers these elements. It has no spin–orbit coupling, and no bar covers that. Np is given a mass of 237.05, and the heat and damage of radioactive decay are left out.
